# Searches of neighbouring compositions: KRbTlP3O9

DFT here is VASP in r²SCAN+rVV10. “The potential” is a learned interatomic potential.

KRbTl2P4O12, as DFT relaxed it:
P1; a 6.216, b 8.395, c 11.979, α 90.5, β 97.4, γ 90.8
K 0.782 0.568 0.594
K 0.216 0.427 0.408
Rb 0.282 0.688 0.093
Rb 0.722 0.827 0.908
Tl 0.237 0.924 0.415
Tl 0.265 0.177 0.088
Tl 0.726 0.326 0.912
Tl 0.763 0.077 0.583
P 0.833 0.506 0.179
P 0.690 0.744 0.332
P 0.171 0.993 0.808
P 0.323 0.737 0.672
P 0.814 0.002 0.190
P 0.669 0.266 0.320
P 0.182 0.500 0.823
P 0.322 0.254 0.678
O 0.033 0.930 0.192
O 0.478 0.661 0.334
O 0.966 0.575 0.825
O 0.540 0.813 0.668
O 0.733 0.591 0.077
O 0.806 0.819 0.436
O 0.265 0.915 0.913
O 0.213 0.646 0.574
O 0.151 0.868 0.703
O 0.352 0.626 0.783
O 0.864 0.627 0.286
O 0.647 0.874 0.233
O 0.046 0.428 0.181
O 0.449 0.192 0.317
O 0.954 0.069 0.801
O 0.538 0.335 0.685
O 0.702 0.069 0.084
O 0.774 0.351 0.422
O 0.296 0.427 0.927
O 0.216 0.185 0.570
O 0.146 0.372 0.721
O 0.350 0.120 0.776
O 0.840 0.133 0.290
O 0.652 0.381 0.212
K has 7 O at 2.70–3.07 Å; Rb has 7 O at 2.84–3.06 Å; Tl has 7 O at 2.73–3.26 Å; P has 4 O at 1.48–1.62 Å.

The relaxation of KRbTl2P4O12 on the coarser k-mesh, printed by the script:
step   energy/eV  volume/Å³  force/(eV/Å)  pressure/GPa  cycles
   1  -557.69592    626.686        0.2865         0.683      13
   2   -557.6929    614.232        0.2922         1.396      16
   3  -557.72697    621.151        0.0369        -0.091      26
   4   -557.7279    619.818        0.0222         0.009      26

VASP's OSZICAR for KRbTl2P4O12, on the final 4×3×2 k-mesh:
       N       E                     dE             d eps       ncg     rms          rms(c)
DAV:   1    -0.557960417134E+03   -0.55796E+03   -0.11054E+01  9240   0.255E+01    0.618E+01
DAV:   2    -0.557843149583E+03    0.11727E+00   -0.18927E+00  8304   0.865E+00    0.376E+01
DAV:   3    -0.557739040790E+03    0.10411E+00   -0.72618E-01  9560   0.726E+00    0.663E+00
DAV:   4    -0.557733952384E+03    0.50884E-02   -0.22070E-01  8336   0.297E+00    0.152E+00
DAV:   5    -0.557732084674E+03    0.18677E-02   -0.68910E-02 10408   0.126E+00    0.110E+00
DAV:   6    -0.557732073984E+03    0.10690E-04   -0.10573E-02  9800   0.650E-01    0.276E+00
DAV:   7    -0.557730952537E+03    0.11214E-02   -0.53951E-03  9816   0.631E-01    0.124E+00
DAV:   8    -0.557731152471E+03   -0.19993E-03   -0.22759E-03  8608   0.248E-01    0.169E-01
DAV:   9    -0.557731028293E+03    0.12418E-03   -0.96632E-04 10240   0.195E-01    0.348E-01
DAV:  10    -0.557731049613E+03   -0.21321E-04   -0.25041E-04  9704   0.783E-02    0.108E-01
DAV:  11    -0.557731053066E+03   -0.34527E-05   -0.28709E-05  5072   0.303E-02
   1 F= -.55773105E+03 E0= -.55773105E+03  d E =-.512306E-20

KRb2TlP4O12, as DFT relaxed it:
P1; a 6.294, b 8.370, c 11.957, α 90.4, β 96.8, γ 90.7
K 0.784 0.950 0.093
K 0.220 0.804 0.907
Rb 0.227 0.299 0.916
Rb 0.728 0.198 0.412
Rb 0.276 0.551 0.593
Rb 0.719 0.693 0.408
Tl 0.275 0.049 0.592
Tl 0.770 0.456 0.089
P 0.821 0.879 0.680
P 0.674 0.123 0.824
P 0.182 0.375 0.312
P 0.324 0.114 0.177
P 0.821 0.380 0.687
P 0.681 0.636 0.827
P 0.172 0.872 0.321
P 0.314 0.631 0.171
O 0.031 0.302 0.687
O 0.462 0.040 0.818
O 0.962 0.951 0.320
O 0.538 0.190 0.174
O 0.714 0.955 0.576
O 0.773 0.197 0.931
O 0.288 0.303 0.417
O 0.216 0.029 0.076
O 0.155 0.245 0.210
O 0.349 0.997 0.285
O 0.851 0.006 0.783
O 0.645 0.255 0.725
O 0.034 0.804 0.679
O 0.468 0.560 0.832
O 0.969 0.450 0.311
O 0.524 0.714 0.170
O 0.720 0.459 0.583
O 0.792 0.725 0.926
O 0.272 0.790 0.423
O 0.205 0.554 0.067
O 0.141 0.749 0.215
O 0.353 0.502 0.271
O 0.850 0.506 0.792
O 0.652 0.752 0.718
K has 7 O at 2.74–3.12 Å; Rb has 7 O at 2.80–3.18 Å; Tl has 7 O at 2.80–3.22 Å; P has 4 O at 1.48–1.62 Å.

The relaxation of KRb2TlP4O12 on the coarser k-mesh, printed by the script:
step   energy/eV  volume/Å³  force/(eV/Å)  pressure/GPa  cycles
   1  -488.93299    629.369        0.2788         0.755      11
   2  -488.92353    616.862        0.2902         1.437      18
   3  -488.95967    625.395        0.0233        -0.064      34

VASP's OSZICAR for KRb2TlP4O12, on the final 4×3×2 k-mesh:
       N       E                     dE             d eps       ncg     rms          rms(c)
DAV:   1    -0.489195639340E+03   -0.48920E+03   -0.10028E+01  8216   0.194E+01    0.499E+01
DAV:   2    -0.488999991707E+03    0.19565E+00   -0.15281E+00  8576   0.717E+00    0.296E+01
DAV:   3    -0.488982199375E+03    0.17792E-01   -0.73795E-01  9336   0.501E+00    0.422E+00
DAV:   4    -0.488959972907E+03    0.22226E-01   -0.19641E-01  8784   0.268E+00    0.257E+00
DAV:   5    -0.488963467445E+03   -0.34945E-02   -0.57988E-02  9952   0.881E-01    0.255E+00
DAV:   6    -0.488963585366E+03   -0.11792E-03   -0.11665E-02  9928   0.547E-01    0.171E+00
DAV:   7    -0.488962843763E+03    0.74160E-03   -0.44523E-03  9776   0.429E-01    0.234E-01
DAV:   8    -0.488963083399E+03   -0.23964E-03   -0.22366E-03  9976   0.213E-01    0.140E+00
DAV:   9    -0.488962942350E+03    0.14105E-03   -0.81344E-04  9952   0.165E-01    0.762E-01
DAV:  10    -0.488962941266E+03    0.10845E-05   -0.28888E-04  9376   0.778E-02    0.130E-01
DAV:  11    -0.488962923894E+03    0.17372E-04   -0.56715E-05  5776   0.490E-02    0.964E-02
DAV:  12    -0.488962910718E+03    0.13176E-04   -0.22321E-05  4528   0.500E-02    0.490E-02
DAV:  13    -0.488962908669E+03    0.20491E-05   -0.76587E-05  6464   0.469E-02
   1 F= -.48896291E+03 E0= -.48896291E+03  d E =-.206204E-52

K2RbTlP4O12, as DFT relaxed it:
P-1; a 4.157, b 11.874, c 12.471, α 97.1, β 91.2, γ 90.7
K 2i 0.844 0.411 0.861
K 2i 0.155 0.591 0.639
Rb 2i 0.365 0.090 0.886
Tl 2i 0.667 0.907 0.609
P 2i 0.007 0.188 0.662
P 2i 0.508 0.330 0.588
P 2i 0.991 0.814 0.839
P 2i 0.490 0.669 0.910
O 2i 0.854 0.188 0.768
O 2i 0.345 0.333 0.984
O 2i 0.146 0.814 0.732
O 2i 0.658 0.671 0.519
O 2i 0.162 0.083 0.609
O 2i 0.676 0.435 0.640
O 2i 0.840 0.918 0.891
O 2i 0.321 0.567 0.855
O 2i 0.737 0.709 0.823
O 2i 0.246 0.775 0.926
O 2i 0.262 0.293 0.676
O 2i 0.753 0.225 0.573
K has 7 O at 2.70–3.12 Å; Rb has 7 O at 2.85–3.08 Å; Tl has 7 O at 2.81–3.10 Å; P has 4 O at 1.48–1.62 Å.

The relaxation of K2RbTlP4O12 on the coarser k-mesh, printed by the script:
step   energy/eV  volume/Å³  force/(eV/Å)  pressure/GPa  cycles
   1  -473.52856    616.199        0.2887         0.737      14
   2  -473.52634    603.952        0.3016         1.426      18
   3  -473.56051    610.692        0.0261        -0.078      22

VASP's OSZICAR for K2RbTlP4O12, on the final 6×2×2 k-mesh:
       N       E                     dE             d eps       ncg     rms          rms(c)
DAV:   1    -0.473907675639E+03   -0.47391E+03   -0.95798E+00  8784   0.202E+01    0.986E+00
DAV:   2    -0.473561381488E+03    0.34629E+00   -0.16825E+00  9736   0.105E+01    0.754E+00
DAV:   3    -0.473631941583E+03   -0.70560E-01   -0.14559E+00 10816   0.615E+00    0.219E+00
DAV:   4    -0.473560038254E+03    0.71903E-01   -0.59004E-01 10088   0.539E+00    0.296E+00
DAV:   5    -0.473566626086E+03   -0.65878E-02   -0.13883E-01  9968   0.156E+00    0.790E-01
DAV:   6    -0.473556405533E+03    0.10221E-01   -0.38191E-02 11296   0.149E+00    0.335E-01
DAV:   7    -0.473557853083E+03   -0.14476E-02   -0.21460E-02 10624   0.550E-01    0.335E-01
DAV:   8    -0.473557279743E+03    0.57334E-03   -0.15622E-03 10400   0.286E-01    0.169E-01
DAV:   9    -0.473557124886E+03    0.15486E-03   -0.40270E-03 10800   0.352E-01    0.184E-01
DAV:  10    -0.473557044493E+03    0.80393E-04   -0.68659E-04  9544   0.164E-01    0.139E-01
DAV:  11    -0.473557043687E+03    0.80664E-06   -0.29290E-04 10352   0.709E-02    0.960E-02
DAV:  12    -0.473557043212E+03    0.47471E-06   -0.16129E-05  5408   0.269E-02
   1 F= -.47355704E+03 E0= -.47355704E+03  d E =-.310518E-59

KPO3, as DFT relaxed it:
P21/c; a 6.146, b 4.108, c 12.423, α 90.0, β 112.1, γ 90.0
K 4e 0.687 0.148 0.908
P 4e 0.147 0.489 0.824
O 4e 0.363 0.652 0.825
O 4e 0.145 0.324 0.930
O 4e 0.929 0.760 0.285
K has 7 O at 2.71–3.01 Å; P has 4 O at 1.48–1.62 Å.

The relaxation of KPO3 on the coarser k-mesh, printed by the script:
step   energy/eV  volume/Å³  force/(eV/Å)  pressure/GPa  cycles
   1  -186.96812    302.163        0.0698        -1.087       9
   2   -187.0006    296.159        0.0704        -0.495      10
   3   -187.0215    290.396        0.0274         0.082      13
   4  -187.02268    290.626        0.0187         0.009      11

VASP's OSZICAR for KPO3, on the final 6×4×2 k-mesh:
       N       E                     dE             d eps       ncg     rms          rms(c)
DAV:   1    -0.187059212539E+03   -0.18706E+03   -0.34171E+00  5854   0.143E+01    0.215E+00
DAV:   2    -0.187023146857E+03    0.36066E-01   -0.34263E-01  7440   0.441E+00    0.202E+00
DAV:   3    -0.187022904583E+03    0.24227E-03   -0.46051E-02  7550   0.118E+00    0.166E+00
DAV:   4    -0.187023175376E+03   -0.27079E-03   -0.80374E-03  7024   0.702E-01    0.382E-01
DAV:   5    -0.187022731887E+03    0.44349E-03   -0.45716E-03  6822   0.417E-01    0.227E-01
DAV:   6    -0.187022757970E+03   -0.26083E-04   -0.11613E-03  6968   0.188E-01    0.130E-01
DAV:   7    -0.187022704174E+03    0.53796E-04   -0.10337E-04  6928   0.969E-02    0.574E-02
DAV:   8    -0.187022695139E+03    0.90349E-05   -0.64992E-05  6896   0.484E-02    0.252E-02
DAV:   9    -0.187022695161E+03   -0.21912E-07   -0.29888E-06  3576   0.185E-02
   1 F= -.18702270E+03 E0= -.18702270E+03  d E =-.124010E-31

The lowest states of the two searches for KRb2Tl2P5O15, in the potential:
group  atoms  Å³/atom  meV/atom
P1        50    16.89       0.0
P1        50    16.90       0.1
P1        50    16.89       0.1
P1        50    16.91       0.2
P1        50    16.90       0.2
P1        50    16.91       0.2
P1        50    16.91       0.2
P1        50    16.91       0.3
P1        50    16.90       0.3
P1        50    16.90       0.3
P1        50    16.89       0.3
P1        50    16.90       0.3

The lowest of them:
P1; a 8.337, b 10.711, c 10.950, α 63.7, β 81.6, γ 74.5
K 0.517 0.607 0.260
K 0.107 0.808 0.656
Rb 0.045 0.591 0.139
Rb 0.858 0.189 0.341
Rb 0.918 0.408 0.858
Rb 0.257 0.990 0.938
Tl 0.322 0.204 0.457
Tl 0.648 0.786 0.539
Tl 0.449 0.394 0.736
Tl 0.714 0.011 0.054
P 0.139 0.526 0.513
P 0.441 0.622 0.917
P 0.940 0.119 0.715
P 0.253 0.219 0.108
P 0.731 0.727 0.913
P 0.044 0.820 0.309
P 0.540 0.326 0.119
P 0.849 0.420 0.513
P 0.335 0.921 0.318
P 0.643 0.025 0.705
O 0.011 0.871 0.163
O 0.343 0.690 0.005
O 0.511 0.366 0.235
O 0.315 0.471 0.478
O 0.446 0.453 0.987
O 0.239 0.806 0.324
O 0.820 0.470 0.367
O 0.129 0.297 0.177
O 0.286 0.958 0.436
O 0.113 0.059 0.682
O 0.256 0.051 0.180
O 0.041 0.407 0.535
O 0.625 0.064 0.558
O 0.940 0.892 0.392
O 0.104 0.568 0.627
O 0.906 0.679 0.874
O 0.047 0.652 0.378
O 0.835 0.007 0.731
O 0.398 0.674 0.774
O 0.740 0.491 0.595
O 0.907 0.156 0.833
O 0.713 0.268 0.082
O 0.853 0.252 0.581
O 0.637 0.610 0.925
O 0.243 0.261 0.961
O 0.530 0.109 0.772
O 0.695 0.756 0.036
O 0.513 0.861 0.295
O 0.634 0.860 0.785
O 0.438 0.208 0.146
K has 7 O at 2.65–3.05 Å; Rb has 7 O at 2.84–3.09 Å; Tl has 6 or 7 O at 2.67–3.16 Å; P has 4 O at 1.48–1.62 Å.

The lowest states of the two searches for K2RbTl2P5O15, in the potential:
group  atoms  Å³/atom  meV/atom
P1        50    16.65       0.0
P1        50    16.65       0.1
P1        50    16.65       0.2
P1        50    16.65       0.2
P1        50    16.66       0.2
P1        50    16.64       0.2
P1        50    16.65       0.2
P1        50    16.65       0.2
P1        50    16.65       0.2
P1        50    16.64       0.3
P1        50    16.66       0.3
P1        50    16.65       0.3

The lowest of them:
P1; a 7.005, b 10.814, c 11.575, α 95.2, β 100.2, γ 103.2
K 0.984 0.858 0.754
K 0.788 0.456 0.550
K 0.590 0.058 0.353
K 0.183 0.257 0.951
Rb 0.535 0.127 0.714
Rb 0.384 0.657 0.153
Tl 0.939 0.926 0.120
Tl 0.737 0.526 0.914
Tl 0.340 0.725 0.519
Tl 0.135 0.321 0.317
P 0.902 0.617 0.266
P 0.585 0.380 0.242
P 0.703 0.222 0.062
P 0.387 0.986 0.042
P 0.499 0.821 0.863
P 0.185 0.583 0.837
P 0.304 0.421 0.660
P 0.994 0.183 0.641
P 0.107 0.018 0.464
P 0.792 0.784 0.445
O 0.411 0.399 0.158
O 0.820 0.656 0.152
O 0.728 0.516 0.307
O 0.740 0.335 0.170
O 0.894 0.183 0.070
O 0.549 0.301 0.337
O 0.222 0.012 0.956
O 0.603 0.258 0.951
O 0.543 0.117 0.110
O 0.538 0.931 0.974
O 0.688 0.781 0.870
O 0.337 0.909 0.137
O 0.017 0.609 0.753
O 0.403 0.862 0.753
O 0.335 0.715 0.907
O 0.340 0.535 0.767
O 0.497 0.384 0.670
O 0.139 0.501 0.929
O 0.826 0.209 0.557
O 0.204 0.455 0.548
O 0.147 0.314 0.709
O 0.146 0.132 0.570
O 0.299 0.980 0.471
O 0.950 0.103 0.735
O 0.625 0.814 0.364
O 0.004 0.051 0.352
O 0.950 0.912 0.514
O 0.939 0.731 0.372
O 0.089 0.572 0.281
O 0.744 0.703 0.538
K has 7 O at 2.67–2.94 Å; Rb has 7 O at 2.79–3.08 Å; Tl has 7 O at 2.81–3.16 Å; P has 4 O at 1.48–1.62 Å.

The lowest states of the two searches for K2Rb2TlP5O15, in the potential:
group  atoms  Å³/atom  meV/atom
P1        50    16.70       0.0
P1        50    16.70       0.0
P1        50    16.70       0.0
P1        50    16.70       0.0
P1        50    16.70       0.1
P1        50    16.70       0.1
P1        50    16.70       0.1
P1        50    16.70       0.2
P1        50    16.70       0.2
P1        50    16.71       0.2
P1        50    16.71       0.2
P1        50    16.70       0.2

The lowest of them:
P1; a 7.021, b 10.641, c 11.737, α 94.1, β 100.2, γ 103.1
K 0.999 0.884 0.767
K 0.796 0.482 0.570
K 0.598 0.081 0.368
K 0.401 0.683 0.169
Rb 0.946 0.947 0.132
Rb 0.743 0.551 0.930
Rb 0.347 0.751 0.532
Rb 0.150 0.350 0.335
Tl 0.549 0.150 0.734
Tl 0.194 0.281 0.972
P 0.903 0.613 0.263
P 0.590 0.375 0.243
P 0.707 0.214 0.067
P 0.389 0.973 0.041
P 0.503 0.816 0.862
P 0.186 0.579 0.839
P 0.295 0.415 0.663
P 0.981 0.174 0.638
P 0.101 0.014 0.463
P 0.789 0.774 0.440
O 0.438 0.432 0.176
O 0.817 0.679 0.167
O 0.811 0.459 0.240
O 0.602 0.241 0.174
O 0.922 0.224 0.111
O 0.575 0.346 0.363
O 0.230 0.022 0.970
O 0.642 0.285 0.969
O 0.607 0.061 0.037
O 0.413 0.841 0.977
O 0.721 0.830 0.896
O 0.374 0.948 0.162
O 0.032 0.632 0.769
O 0.418 0.885 0.768
O 0.406 0.662 0.835
O 0.200 0.444 0.775
O 0.513 0.432 0.699
O 0.171 0.555 0.961
O 0.829 0.226 0.566
O 0.211 0.480 0.565
O 0.201 0.261 0.641
O 0.006 0.041 0.576
O 0.320 0.031 0.500
O 0.955 0.144 0.757
O 0.636 0.826 0.369
O 0.017 0.080 0.366
O 0.009 0.860 0.439
O 0.811 0.640 0.377
O 0.121 0.630 0.298
O 0.770 0.747 0.561
K has 7 O at 2.67–2.95 Å; Rb has 7 O at 2.85–3.09 Å; Tl has 7 O at 2.72–3.14 Å; P has 4 O at 1.48–1.62 Å.

The lowest states of the two searches for KRbTl2P4O12, in the potential:
group  atoms  Å³/atom  meV/atom
P1        40    15.67       0.0
P1        40    15.71       0.1
P1        40    15.71       0.2
P1        40    15.71       0.4
P1        40    15.71       0.4
P-1       40    15.69       0.5
P1        40    15.72       0.5
P1        40    15.71       0.5
P-1       40    15.72       0.8
P1        40    15.73       0.9
P1        40    15.73       0.9
P-1       40    15.73       1.0

The lowest of them:
P1; a 6.271, b 8.397, c 11.991, α 90.5, β 97.0, γ 90.7
K 0.783 0.567 0.595
K 0.215 0.429 0.407
Rb 0.284 0.688 0.094
Rb 0.721 0.824 0.907
Tl 0.232 0.927 0.412
Tl 0.268 0.180 0.091
Tl 0.724 0.324 0.910
Tl 0.768 0.074 0.586
P 0.831 0.507 0.179
P 0.689 0.745 0.331
P 0.174 0.993 0.809
P 0.322 0.737 0.673
P 0.814 0.002 0.189
P 0.671 0.265 0.320
P 0.181 0.499 0.823
P 0.321 0.254 0.678
O 0.030 0.931 0.190
O 0.478 0.664 0.332
O 0.967 0.573 0.825
O 0.537 0.811 0.669
O 0.731 0.589 0.077
O 0.802 0.820 0.434
O 0.271 0.916 0.914
O 0.212 0.648 0.574
O 0.154 0.868 0.705
O 0.349 0.625 0.782
O 0.860 0.628 0.285
O 0.649 0.874 0.232
O 0.043 0.431 0.180
O 0.453 0.193 0.318
O 0.959 0.067 0.804
O 0.536 0.333 0.685
O 0.703 0.069 0.084
O 0.777 0.348 0.422
O 0.294 0.427 0.926
O 0.217 0.184 0.571
O 0.149 0.372 0.722
O 0.348 0.120 0.775
O 0.839 0.133 0.289
O 0.655 0.381 0.213
K has 7 O at 2.72–3.09 Å; Rb has 7 O at 2.85–3.08 Å; Tl has 7 O at 2.74–3.24 Å; P has 4 O at 1.48–1.61 Å.

The lowest states of the two searches for KRb2TlP4O12, in the potential:
group  atoms  Å³/atom  meV/atom
P1        40    15.73       0.0
P1        40    15.72       0.1
P1        40    15.72       0.1
P-1       40    15.72       0.2
P1        40    15.75       0.2
P1        40    15.73       0.2
P1        40    15.73       0.2
P1        40    15.73       0.2
Pc        40    15.73       0.3
Pc        40    15.73       0.3
P-1       40    15.75       0.3
P1        40    15.74       0.3

The lowest of them:
P1; a 6.322, b 8.377, c 11.963, α 90.4, β 96.5, γ 90.8
K 0.784 0.948 0.093
K 0.218 0.806 0.907
Rb 0.226 0.302 0.914
Rb 0.726 0.195 0.411
Rb 0.278 0.554 0.594
Rb 0.717 0.691 0.407
Tl 0.277 0.050 0.594
Tl 0.772 0.453 0.091
P 0.821 0.879 0.679
P 0.675 0.124 0.823
P 0.183 0.375 0.313
P 0.323 0.114 0.177
P 0.819 0.381 0.686
P 0.682 0.637 0.827
P 0.172 0.872 0.321
P 0.314 0.630 0.172
O 0.030 0.305 0.686
O 0.464 0.043 0.818
O 0.962 0.947 0.321
O 0.537 0.187 0.174
O 0.715 0.953 0.576
O 0.775 0.197 0.930
O 0.290 0.305 0.418
O 0.213 0.032 0.076
O 0.158 0.246 0.212
O 0.344 0.998 0.284
O 0.849 0.006 0.782
O 0.648 0.254 0.724
O 0.034 0.806 0.679
O 0.469 0.563 0.832
O 0.970 0.448 0.313
O 0.524 0.712 0.170
O 0.717 0.457 0.583
O 0.794 0.723 0.925
O 0.274 0.792 0.423
O 0.206 0.554 0.068
O 0.144 0.749 0.216
O 0.350 0.502 0.272
O 0.846 0.506 0.790
O 0.654 0.752 0.719
K has 7 O at 2.75–3.14 Å; Rb has 7 O at 2.81–3.19 Å; Tl has 7 O at 2.80–3.22 Å; P has 4 O at 1.48–1.61 Å.

The lowest states of the two searches for K2RbTlP4O12, in the potential:
group  atoms  Å³/atom  meV/atom
P-1       40    15.40       0.0
P-1       40    15.39       0.0
P-1       40    15.37       0.1
P-1       40    15.39       0.1
P-1       40    15.35       0.1
P1        20    15.40       0.1
P1        20    15.40       0.1
P-1       40    15.36       0.2
P-1       40    15.40       0.2
P1        40    15.38       0.5
Pc        40    15.37       0.5
P1        40    15.39       0.8

The lowest of them:
P-1; a 4.166, b 11.882, c 12.541, α 96.7, β 91.3, γ 90.8
K 2i 0.851 0.410 0.860
K 2i 0.149 0.593 0.640
Rb 2i 0.369 0.091 0.887
Tl 2i 0.662 0.906 0.608
P 2i 0.006 0.187 0.661
P 2i 0.508 0.331 0.589
P 2i 0.990 0.815 0.840
P 2i 0.487 0.670 0.910
O 2i 0.859 0.187 0.767
O 2i 0.354 0.333 0.983
O 2i 0.138 0.815 0.733
O 2i 0.654 0.669 0.518
O 2i 0.156 0.084 0.608
O 2i 0.672 0.434 0.643
O 2i 0.842 0.919 0.892
O 2i 0.321 0.568 0.854
O 2i 0.736 0.711 0.825
O 2i 0.246 0.776 0.926
O 2i 0.260 0.292 0.675
O 2i 0.751 0.226 0.575
K has 7 O at 2.71–3.14 Å; Rb has 7 O at 2.86–3.08 Å; Tl has 7 O at 2.81–3.10 Å; P has 4 O at 1.48–1.61 Å.
